# Phonons of Mn2SiS4 in DFT: Mn2Si3S9O

Calculated with VASP (r²SCAN+rVV10) and phonopy.

## The displacements

| Run | Atom | Displacement (Å) | Energy above the undisplaced cell (meV) | Restoring force over displacement (eV/Å²) | Electronic steps |
| --- | --- | --- | --- | --- | --- |
| 1 | Si 1 | 0.0000 0.0156 0.0125 | 3.36 | 18.290 | 25 |
| 2 | Si 1 | 0.0200 0.0000 0.0000 | 3.37 | 17.097 | 25 |
| 3 | S 9 | 0.0000 0.0156 0.0125 | 1.20 | 8.551 | 25 |
| 4 | S 9 | 0.0000 −0.0156 0.0125 | 2.69 | 11.216 | 25 |
| 5 | S 9 | 0.0200 0.0000 0.0000 | 1.37 | 7.175 | 25 |
| 6 | S 25 | 0.0000 0.0156 0.0125 | 1.99 | 9.884 | 25 |
| 7 | S 25 | 0.0200 0.0000 0.0000 | 1.40 | 5.256 | 25 |
| 8 | S 33 | 0.0000 0.0156 0.0125 | 1.35 | 5.835 | 25 |
| 9 | S 33 | 0.0200 0.0000 0.0000 | 3.02 | 15.691 | 25 |
| 10 | Mn 41 | 0.0000 0.0156 0.0125 | 0.68 | 3.542 | 25 |
| 11 | Mn 41 | 0.0200 0.0000 0.0000 | 1.04 | 5.595 | 25 |
| 12 | Mn 49 | 0.0000 0.0156 0.0125 | 1.41 | 6.832 | 25 |
| 13 | Mn 49 | 0.0000 −0.0156 0.0125 | 0.73 | 3.639 | 22 |
| 14 | Mn 49 | 0.0200 0.0000 0.0000 | 1.00 | 4.439 | 25 |
| 15 | Si 1 | 0.0000 −0.0156 −0.0125 | 4.12 | 18.791 | 25 |
| 16 | Si 1 | −0.0200 0.0000 0.0000 | 3.38 | 16.276 | 22 |
| 17 | S 9 | 0.0000 −0.0156 −0.0125 | 2.29 | 8.599 | 25 |
| 18 | S 9 | 0.0000 0.0156 −0.0125 | 2.00 | 11.956 | 25 |
| 19 | S 9 | −0.0200 0.0000 0.0000 | 1.59 | 7.310 | 25 |
| 20 | S 25 | 0.0000 −0.0156 −0.0125 | 2.04 | 9.933 | 25 |
| 21 | S 25 | −0.0200 0.0000 0.0000 | 0.76 | 5.117 | 22 |
| 22 | S 33 | 0.0000 −0.0156 −0.0125 | 1.14 | 6.153 | 22 |
| 23 | S 33 | −0.0200 0.0000 0.0000 | 3.16 | 14.890 | 25 |
| 24 | Mn 41 | 0.0000 −0.0156 −0.0125 | 0.75 | 3.824 | 25 |
| 25 | Mn 41 | −0.0200 0.0000 0.0000 | 1.24 | 4.981 | 25 |
| 26 | Mn 49 | 0.0000 −0.0156 −0.0125 | 1.43 | 6.841 | 22 |
| 27 | Mn 49 | 0.0000 0.0156 −0.0125 | 0.71 | 3.633 | 25 |
| 28 | Mn 49 | −0.0200 0.0000 0.0000 | 0.99 | 4.436 | 25 |

## The run that the report quotes

```
DAV:  19    -0.630863350703E+03    0.21129E-04   -0.11992E-05  9376   0.341E-02    0.106E-02
DAV:  20    -0.630863394332E+03   -0.43630E-04   -0.67580E-06  7968   0.303E-02    0.418E-03
DAV:  21    -0.630863384536E+03    0.97962E-05   -0.59434E-06  7456   0.140E-02    0.212E-03
DAV:  22    -0.630863387490E+03   -0.29537E-05   -0.11670E-06  6312   0.138E-02    0.111E-03
DAV:  23    -0.630863396950E+03   -0.94600E-05   -0.76365E-07  6120   0.840E-03    0.107E-03
DAV:  24    -0.630863405527E+03   -0.85769E-05   -0.65321E-07  5928   0.964E-03    0.474E-04
DAV:  25    -0.630863405350E+03    0.17662E-06   -0.54137E-07  5808   0.637E-03
   1 F= -.63086341E+03 E0= -.63086341E+03  d E =-.150279E-24  mag=    80.0000
```

```
  FREE ENERGIE OF THE ION-ELECTRON SYSTEM (eV)
  ---------------------------------------------------
  free  energy   TOTEN  =      -630.86340535 eV

  energy  without entropy=     -630.86340535  energy(sigma->0) =     -630.86340535
 POSITION                                       TOTAL-FORCE (eV/Angst)
 -----------------------------------------------------------------------------------
      5.19158      1.85416      5.35572        -0.339456      0.000000      0.035590
      5.17158     -5.56249      5.35572         0.003047      0.000000      0.026688
      7.44163     -1.85416      6.45693        -0.008866     -0.001181     -0.027510
      7.44163      5.56249      6.45693        -0.008866      0.001181     -0.027510
     11.47818      1.85416      3.50377         0.009001     -0.000000     -0.029185
     11.47818      1.85416      9.41010         0.003482      0.000000     -0.027779
      1.13502     -1.85416      8.30889         0.000624      0.000369      0.029079
      1.13502     -1.85416      2.40256         0.000624     -0.000369      0.029079
      8.41381     -3.53443      7.35878         0.005472      0.028142      0.006550
      8.41381      3.88222      7.35878         0.006337      0.026442      0.000573
     10.50599      3.53443      4.40561        -0.010006     -0.030619      0.004448
     10.50599     -3.88222      4.40561        -0.005877     -0.029563      0.003560
      4.19939      0.17389      4.45388         0.059636      0.091846      0.024509
      4.19939      0.17389     10.36021        -0.004087      0.032863     -0.004934
      2.10721     -0.17389      7.40704         0.004061     -0.029331     -0.003165
      2.10721     -0.17389      1.50072         0.003302     -0.030375     -0.004548
     10.50599      0.17389      4.40561        -0.010006      0.030619      0.004448
     10.50599      0.17389     10.31194        -0.005877      0.029563      0.003560
      4.19939      3.53443      4.45388         0.059636     -0.091846      0.024509
      4.19939     -3.88222      4.45388        -0.004087     -0.032863     -0.004934
      8.41381     -0.17389      7.35878         0.006337     -0.026442      0.000573
      8.41381     -0.17389      1.45245         0.005472     -0.028142      0.006550
      2.10721     -3.53443      7.40704         0.003302      0.030375     -0.004548
      2.10721      3.88222      7.40704         0.004061      0.029331     -0.003165
      1.16472      5.56249      4.50544        -0.017159     -0.000405     -0.003478
      1.16472     -1.85416      4.50544        -0.017159      0.000405     -0.003478
      5.14189      1.85416      1.55227         0.018683      0.000000     -0.002620
      5.14189      1.85416      7.45860         0.044794     -0.000000     -0.007211
     11.44849     -5.56249      7.30722         0.013783      0.000000      0.003997
     11.44849      1.85416      7.30722         0.013887      0.000000      0.002886
      7.47132     -1.85416     10.26038        -0.012520     -0.002982      0.003642
      7.47132     -1.85416      4.35406        -0.012520      0.002982      0.003642
     11.78083     -1.85416      7.45718         0.003941     -0.000029     -0.009011
     11.78083     -1.85416      1.55085         0.003941      0.000029     -0.009011
      7.13897      1.85416      4.50402         0.181034     -0.000000     -0.064299
      7.13897     -5.56249      4.50402        -0.002358      0.000000     -0.006168
      0.83237      1.85416      4.35547        -0.011902      0.000000      0.008961
      0.83237      1.85416     10.26180        -0.007778      0.000000      0.008493
      5.47423     -1.85416      7.30864         0.012377     -0.000123      0.008640
      5.47423      5.56249      7.30864         0.012377      0.000123      0.008640
      9.70045     -1.85416      8.92053         0.010159      0.000437      0.001444
      9.70045     -1.85416      3.01421         0.010159     -0.000437      0.001444
      9.21936     -5.56249      5.96737        -0.007568      0.000000     -0.001290
      9.21936      1.85416      5.96737         0.011138      0.000000      0.011548
      2.91275      1.85416      2.89212         0.003069     -0.000000      0.014837
      2.91275      1.85416      8.79845        -0.011919      0.000000     -0.001658
      3.39385      5.56249      5.84529         0.011506     -0.007701     -0.006103
      3.39385     -1.85416      5.84529         0.011506      0.007701     -0.006103
      0.00000      3.70832      5.90633         0.003529      0.000077      0.000229
      0.00000     -3.70832      5.90633         0.002025      0.000883      0.000308
      6.30660      3.70832      2.95316        -0.021322      0.018975     -0.010763
      6.30660     -3.70832      2.95316        -0.003601     -0.003137      0.000133
      0.00000      0.00000      0.00000         0.002025     -0.000883      0.000308
      0.00000      0.00000      5.90633         0.003529     -0.000077      0.000229
      6.30660      0.00000      8.85949        -0.003601      0.003137      0.000133
      6.30660      0.00000      2.95316        -0.021322     -0.018975     -0.010763
 -----------------------------------------------------------------------------------
    total drift:                               -0.000111     -0.000000      0.000111
```

## Frequencies at the wave vectors that the supercell holds, in THz

(0.500, 0.500, 0.000): 2.18 2.18 2.30 2.30 2.51 2.51 2.59 2.59 2.81 2.81 2.86 2.86 3.22 3.22 3.30 3.30 3.35 3.35 3.57 3.57 3.93 3.93 4.08 4.08 4.67 4.67 4.69 4.69 4.87 4.87 5.00 5.00 5.38 5.38 5.39 5.39 5.96 5.96 5.99 5.99 5.99 5.99 6.13 6.13 6.43 6.43 6.45 6.45 7.44 7.44 7.45 7.45 7.60 7.60 7.63 7.63 7.75 7.75 7.87 7.87 7.99 7.99 8.02 8.02 8.93 8.93 9.06 9.06 12.13 12.13 12.17 12.17 14.69 14.69 14.99 14.99 15.02 15.02 15.02 15.02 16.52 16.52 16.67 16.67

Further known sources of error: the phonons' missing dipole–dipole term.
